# More states and competing phases in DFT: TiSi3PbSe9

DFT here is VASP in r²SCAN+rVV10.

S1, as DFT relaxed it:
P-1; a 6.132, b 14.588, c 16.724, α 84.3, β 88.5, γ 81.6
Ti 2i 0.261 0.204 0.950
Ti 2i 0.684 0.274 0.040
Si 2i 0.523 0.342 0.444
Si 2i 0.381 0.178 0.532
Si 2i 0.988 0.418 0.335
Si 2i 0.920 0.097 0.640
Si 2i 0.837 0.193 0.828
Si 2i 0.102 0.295 0.158
Pb 2i 0.516 0.496 0.176
Pb 2i 0.418 0.993 0.796
Se 2i 0.578 0.121 0.023
Se 2i 0.367 0.358 0.967
Se 2i 0.472 0.291 0.176
Se 2i 0.381 0.323 0.571
Se 2i 0.045 0.169 0.095
Se 2i 0.846 0.396 0.463
Se 2i 0.528 0.196 0.406
Se 2i 0.333 0.457 0.359
Se 2i 0.468 0.190 0.813
Se 2i 0.974 0.277 0.288
Se 2i 0.896 0.312 0.899
Se 2i 0.949 0.231 0.698
Se 2i 0.961 0.035 0.288
Se 2i 0.893 0.411 0.080
Se 2i 0.051 0.074 0.902
Se 2i 0.573 0.060 0.615
Se 2i 0.137 0.453 0.741
Se 2i 0.055 0.127 0.512
Ti has 6 Se at 2.42–2.77 Å; Si has 4 Se at 2.22–2.33 Å; Pb has 5 Se at 2.80–3.30 Å.

The relaxation of S1 on the coarser k-mesh, printed by the script:
step   energy/eV  volume/Å³  force/(eV/Å)  pressure/GPa  cycles
   1  -931.82891   1433.073        0.2179         1.068      11
   2  -931.90225   1459.365        0.2194         0.705      14
   3  -931.99568   1478.957        0.0457         -0.01      12
   4  -932.00324   1480.893        0.0199        -0.006      12
   5  -932.15729   1480.892        0.1139        -0.046      11
   6  -932.14831   1457.054        0.1168         0.232      11
   7  -932.17497   1472.899        0.0246         0.035      13

VASP's OSZICAR for S1, on the final 4×2×2 k-mesh:
       N       E                     dE             d eps       ncg     rms          rms(c)
DAV:   1    -0.933594129309E+03   -0.93359E+03   -0.10038E+01  9390   0.199E+01    0.772E+00
DAV:   2    -0.933668882985E+03   -0.74754E-01   -0.66877E+00  9735   0.193E+01    0.107E+01
DAV:   3    -0.932197630992E+03    0.14713E+01   -0.49999E+00  9645   0.170E+01    0.402E+00
DAV:   4    -0.932204891668E+03   -0.72607E-02   -0.58280E-01 10770   0.408E+00    0.244E+00
DAV:   5    -0.932198737876E+03    0.61538E-02   -0.29502E-01 10530   0.340E+00    0.108E+00
DAV:   6    -0.932176751214E+03    0.21987E-01   -0.15072E-01  9780   0.240E+00    0.762E-01
DAV:   7    -0.932175826715E+03    0.92450E-03   -0.32597E-02 10320   0.109E+00    0.326E-01
DAV:   8    -0.932174974516E+03    0.85220E-03   -0.48461E-03 10365   0.428E-01    0.118E-01
DAV:   9    -0.932175006545E+03   -0.32029E-04   -0.88438E-04 10215   0.924E-02    0.743E-02
DAV:  10    -0.932174962761E+03    0.43784E-04   -0.16586E-04  9870   0.550E-02    0.151E-02
DAV:  11    -0.932174965862E+03   -0.31009E-05   -0.43435E-05  6525   0.237E-02
   1 F= -.93217497E+03 E0= -.93217497E+03  d E =-.854391E-55

S16, as DFT relaxed it:
P1; a 6.156, b 14.615, c 16.744, α 83.6, β 87.0, γ 86.1
Ti 0.181 0.195 0.952
Ti 0.594 0.276 0.040
Ti 0.367 0.726 0.958
Ti 0.792 0.802 0.045
Si 0.422 0.344 0.442
Si 0.429 0.172 0.537
Si 0.915 0.421 0.332
Si 0.911 0.093 0.647
Si 0.771 0.185 0.833
Si 0.015 0.302 0.156
Si 0.693 0.818 0.468
Si 0.522 0.654 0.557
Si 0.173 0.902 0.359
Si 0.039 0.580 0.667
Si 0.950 0.702 0.842
Si 0.222 0.813 0.168
Pb 0.478 0.503 0.171
Pb 0.375 0.988 0.788
Pb 0.707 0.013 0.207
Pb 0.492 0.500 0.824
Se 0.471 0.121 0.033
Se 0.309 0.352 0.959
Se 0.380 0.302 0.174
Se 0.326 0.313 0.577
Se 0.939 0.176 0.097
Se 0.759 0.395 0.458
Se 0.362 0.203 0.403
Se 0.260 0.461 0.359
Se 0.405 0.176 0.817
Se 0.870 0.283 0.285
Se 0.838 0.306 0.900
Se 0.899 0.228 0.705
Se 0.093 0.037 0.288
Se 0.832 0.414 0.073
Se 0.958 0.070 0.907
Se 0.786 0.124 0.521
Se 0.130 0.453 0.746
Se 0.272 0.048 0.609
Se 0.664 0.649 0.036
Se 0.501 0.881 0.965
Se 0.587 0.821 0.180
Se 0.542 0.798 0.595
Se 0.136 0.695 0.100
Se 0.026 0.868 0.487
Se 0.672 0.674 0.429
Se 0.525 0.936 0.386
Se 0.585 0.702 0.825
Se 0.103 0.774 0.299
Se 0.031 0.828 0.901
Se 0.085 0.720 0.711
Se 0.829 0.550 0.254
Se 0.030 0.930 0.093
Se 0.136 0.589 0.923
Se 0.691 0.540 0.643
Se 0.821 0.967 0.724
Se 0.193 0.599 0.539
Ti has 6 Se at 2.41–2.78 Å; Si has 4 Se at 2.21–2.35 Å; Pb has 4 or 5 Se at 2.79–3.40 Å.

The relaxation of S16 on the coarser k-mesh, printed by the script:
step   energy/eV  volume/Å³  force/(eV/Å)  pressure/GPa  cycles
   1   -931.5722   1454.493        0.2242          1.03      14
   2  -931.64568    1483.76        0.2566         0.624      13
   3  -931.72514   1500.117         0.181         0.007      13
   4  -931.73951    1501.35        0.1178        -0.059      12
   5   -931.7484   1500.347        0.0208         0.009      12
   6  -931.86416   1500.347         0.112        -0.017      13
   7   -931.8476   1471.865        0.1134         0.333      11
   8  -931.87815   1492.225        0.0224         0.039      15

VASP's OSZICAR for S16, on the final 4×2×2 k-mesh:
       N       E                     dE             d eps       ncg     rms          rms(c)
DAV:   1    -0.937298541797E+03   -0.93730E+03   -0.18753E+01  9885   0.334E+01    0.123E+01
DAV:   2    -0.936160489337E+03    0.11381E+01   -0.18237E+01 10170   0.318E+01    0.184E+01
DAV:   3    -0.932444356411E+03    0.37161E+01   -0.21881E+01  9480   0.348E+01    0.659E+00
DAV:   4    -0.932287459389E+03    0.15690E+00   -0.18132E+00 10080   0.382E+00    0.541E+00
DAV:   5    -0.931854168466E+03    0.43329E+00   -0.46412E-01 10830   0.468E+00    0.216E+00
DAV:   6    -0.931917671159E+03   -0.63503E-01   -0.45313E-01 10875   0.331E+00    0.167E+00
DAV:   7    -0.931886567161E+03    0.31104E-01   -0.84989E-02 10845   0.184E+00    0.828E-01
DAV:   8    -0.931878487155E+03    0.80800E-02   -0.51315E-02 11160   0.143E+00    0.268E-01
DAV:   9    -0.931878357065E+03    0.13009E-03   -0.68106E-03  9990   0.392E-01    0.136E-01
DAV:  10    -0.931878198749E+03    0.15832E-03   -0.10099E-03 10905   0.177E-01    0.753E-02
DAV:  11    -0.931878148588E+03    0.50162E-04   -0.47778E-04 10245   0.113E-01    0.217E-02
DAV:  12    -0.931878154862E+03   -0.62743E-05   -0.82289E-05  9030   0.313E-02
   1 F= -.93187815E+03 E0= -.93187815E+03  d E =-.174940E-73

S18, as DFT relaxed it:
P1; a 6.133, b 14.687, c 16.780, α 84.6, β 87.6, γ 80.4
Ti 0.254 0.199 0.947
Ti 0.664 0.271 0.038
Ti 0.309 0.728 0.962
Ti 0.723 0.799 0.053
Si 0.469 0.348 0.439
Si 0.532 0.176 0.533
Si 0.943 0.423 0.329
Si 0.038 0.097 0.639
Si 0.834 0.184 0.826
Si 0.074 0.297 0.153
Si 0.597 0.820 0.470
Si 0.470 0.655 0.559
Si 0.056 0.902 0.364
Si 0.007 0.581 0.669
Si 0.894 0.704 0.845
Si 0.145 0.810 0.175
Pb 0.483 0.498 0.170
Pb 0.389 0.977 0.798
Pb 0.561 0.011 0.209
Pb 0.481 0.501 0.825
Se 0.564 0.118 0.025
Se 0.349 0.352 0.961
Se 0.443 0.294 0.172
Se 0.388 0.318 0.574
Se 0.029 0.169 0.093
Se 0.797 0.398 0.455
Se 0.446 0.205 0.400
Se 0.280 0.464 0.357
Se 0.470 0.173 0.813
Se 0.936 0.282 0.282
Se 0.880 0.304 0.898
Se 0.962 0.231 0.702
Se 0.935 0.036 0.295
Se 0.863 0.410 0.073
Se 0.047 0.069 0.904
Se 0.903 0.131 0.514
Se 0.132 0.453 0.745
Se 0.412 0.054 0.607
Se 0.625 0.646 0.037
Se 0.407 0.880 0.979
Se 0.512 0.816 0.188
Se 0.451 0.801 0.597
Se 0.092 0.691 0.103
Se 0.920 0.870 0.491
Se 0.610 0.674 0.431
Se 0.401 0.938 0.389
Se 0.524 0.707 0.828
Se 0.031 0.771 0.303
Se 0.943 0.831 0.907
Se 0.021 0.721 0.715
Se 0.819 0.551 0.253
Se 0.927 0.928 0.101
Se 0.107 0.590 0.924
Se 0.666 0.541 0.644
Se 0.977 0.971 0.715
Se 0.152 0.600 0.541
Ti has 6 Se at 2.42–2.80 Å; Si has 4 Se at 2.22–2.33 Å; Pb has 4 or 5 Se at 2.78–3.33 Å.

The relaxation of S18 on the coarser k-mesh, printed by the script:
step   energy/eV  volume/Å³  force/(eV/Å)  pressure/GPa  cycles
   1  -931.48048   1443.794        0.2343          1.05      12
   2  -931.56055    1472.18         0.229          0.65      14
   3  -931.64827    1490.05        0.0707         0.019      13
   4  -931.65364   1492.048        0.0547        -0.008      13
   5  -931.65546   1490.829        0.0135         0.025      12
   6  -931.79928   1490.829        0.1284        -0.018      11
   7  -931.78607   1464.683        0.1237         0.313      12
   8  -931.81311   1483.139        0.0646         0.033      14
   9  -931.81312   1482.414        0.0669         0.023      11
  10  -931.81609   1483.148        0.0082         0.031      13

VASP's OSZICAR for S18, on the final 4×2×2 k-mesh:
       N       E                     dE             d eps       ncg     rms          rms(c)
DAV:   1    -0.933247260435E+03   -0.93325E+03   -0.10010E+01  9465   0.201E+01    0.773E+00
DAV:   2    -0.933289246269E+03   -0.41986E-01   -0.62651E+00  9525   0.195E+01    0.107E+01
DAV:   3    -0.931846298943E+03    0.14429E+01   -0.53947E+00  9750   0.174E+01    0.405E+00
DAV:   4    -0.931846197640E+03    0.10130E-03   -0.58171E-01 10755   0.409E+00    0.251E+00
DAV:   5    -0.931839097795E+03    0.70998E-02   -0.28529E-01 10680   0.353E+00    0.108E+00
DAV:   6    -0.931818026414E+03    0.21071E-01   -0.15646E-01  9720   0.243E+00    0.752E-01
DAV:   7    -0.931816885075E+03    0.11413E-02   -0.31306E-02 10380   0.101E+00    0.232E-01
DAV:   8    -0.931816675604E+03    0.20947E-03   -0.48493E-03 11145   0.388E-01    0.186E-01
DAV:   9    -0.931816107646E+03    0.56796E-03   -0.15815E-03 10620   0.255E-01    0.757E-02
DAV:  10    -0.931816125648E+03   -0.18002E-04   -0.10375E-03  9945   0.767E-02    0.565E-02
DAV:  11    -0.931816092695E+03    0.32953E-04   -0.22524E-04  9645   0.555E-02    0.190E-02
DAV:  12    -0.931816091857E+03    0.83757E-06   -0.50527E-05  6525   0.272E-02
   1 F= -.93181609E+03 E0= -.93181609E+03  d E =-.575284E-53

S19, as DFT relaxed it:
P1; a 6.148, b 14.773, c 16.651, α 84.6, β 87.2, γ 87.0
Ti 0.666 0.701 0.453
Ti 0.086 0.780 0.543
Ti 0.882 0.221 0.460
Ti 0.296 0.299 0.550
Si 0.951 0.840 0.950
Si 0.770 0.676 0.035
Si 0.436 0.920 0.842
Si 0.288 0.594 0.143
Si 0.235 0.687 0.334
Si 0.510 0.804 0.661
Si 0.156 0.330 0.965
Si 0.150 0.159 0.054
Si 0.649 0.411 0.858
Si 0.633 0.086 0.162
Si 0.458 0.195 0.342
Si 0.723 0.316 0.668
Pb 0.988 0.004 0.684
Pb 0.743 0.487 0.297
Pb 0.202 0.512 0.703
Pb 0.942 0.988 0.322
Se 0.953 0.628 0.533
Se 0.793 0.854 0.465
Se 0.876 0.806 0.677
Se 0.801 0.817 0.078
Se 0.424 0.680 0.599
Se 0.282 0.894 0.970
Se 0.922 0.700 0.907
Se 0.788 0.956 0.868
Se 0.870 0.681 0.319
Se 0.377 0.784 0.792
Se 0.322 0.806 0.401
Se 0.359 0.722 0.203
Se 0.573 0.543 0.788
Se 0.329 0.914 0.581
Se 0.421 0.573 0.410
Se 0.934 0.560 0.115
Se 0.533 0.970 0.247
Se 0.435 0.627 0.015
Se 0.166 0.146 0.542
Se 0.012 0.373 0.469
Se 0.088 0.320 0.685
Se 0.060 0.297 0.100
Se 0.640 0.195 0.602
Se 0.500 0.372 0.984
Se 0.080 0.194 0.920
Se 0.997 0.449 0.889
Se 0.093 0.186 0.328
Se 0.588 0.283 0.797
Se 0.538 0.319 0.405
Se 0.604 0.226 0.214
Se 0.357 0.046 0.764
Se 0.537 0.430 0.592
Se 0.636 0.087 0.426
Se 0.505 0.109 0.036
Se 0.361 0.463 0.215
Se 0.991 0.040 0.128
Ti has 6 Se at 2.41–2.79 Å; Si has 4 Se at 2.22–2.33 Å; Pb has 5 Se at 2.81–3.36 Å.

The relaxation of S19 on the coarser k-mesh, printed by the script:
step   energy/eV  volume/Å³  force/(eV/Å)  pressure/GPa  cycles
   1  -931.49909   1463.317        0.2314          1.01      12
   2  -931.57448   1492.764        0.2288         0.611      14
   3  -931.65584   1510.502        0.1087        -0.007      14
   4  -931.66113   1512.464        0.1355        -0.056      13
   5  -931.67361   1512.314         0.031         0.009      13
   6   -931.7972   1512.314         0.108        -0.023      13
   7  -931.78333   1482.259        0.1097         0.349      12
   8  -931.81433    1502.21        0.0306         0.026      14

VASP's OSZICAR for S19, on the final 4×2×2 k-mesh:
       N       E                     dE             d eps       ncg     rms          rms(c)
DAV:   1    -0.932940355528E+03   -0.93294E+03   -0.96638E+00  9195   0.186E+01    0.733E+00
DAV:   2    -0.933019959624E+03   -0.79604E-01   -0.55356E+00  9570   0.182E+01    0.936E+00
DAV:   3    -0.931816626657E+03    0.12033E+01   -0.29131E+00  9705   0.149E+01    0.375E+00
DAV:   4    -0.931860138887E+03   -0.43512E-01   -0.52337E-01 10425   0.440E+00    0.207E+00
DAV:   5    -0.931841655272E+03    0.18484E-01   -0.31665E-01 10545   0.328E+00    0.102E+00
DAV:   6    -0.931813504948E+03    0.28150E-01   -0.10538E-01 10140   0.216E+00    0.665E-01
DAV:   7    -0.931815070532E+03   -0.15656E-02   -0.37573E-02  9975   0.827E-01    0.218E-01
DAV:   8    -0.931814501561E+03    0.56897E-03   -0.39305E-03 10680   0.394E-01    0.117E-01
DAV:   9    -0.931814314391E+03    0.18717E-03   -0.10326E-03 10605   0.167E-01    0.707E-02
DAV:  10    -0.931814343503E+03   -0.29112E-04   -0.36726E-04 10350   0.781E-02    0.307E-02
DAV:  11    -0.931814330675E+03    0.12828E-04   -0.39125E-05  6270   0.563E-02
   1 F= -.93181433E+03 E0= -.93181433E+03  d E =-.345173E-80

S22, as DFT relaxed it:
P1; a 6.136, b 14.741, c 16.716, α 85.1, β 87.6, γ 81.4
Ti 0.257 0.202 0.949
Ti 0.667 0.277 0.039
Ti 0.347 0.729 0.959
Ti 0.764 0.803 0.049
Si 0.372 0.341 0.441
Si 0.408 0.170 0.532
Si 0.872 0.417 0.334
Si 0.935 0.091 0.639
Si 0.839 0.186 0.828
Si 0.081 0.305 0.154
Si 0.656 0.820 0.469
Si 0.514 0.657 0.555
Si 0.115 0.903 0.363
Si 0.046 0.579 0.664
Si 0.933 0.703 0.842
Si 0.188 0.814 0.172
Pb 0.544 0.514 0.174
Pb 0.421 0.987 0.796
Pb 0.616 0.013 0.211
Pb 0.508 0.501 0.822
Se 0.568 0.124 0.027
Se 0.361 0.355 0.958
Se 0.445 0.312 0.170
Se 0.451 0.309 0.575
Se 0.033 0.177 0.093
Se 0.500 0.461 0.367
Se 0.497 0.199 0.398
Se 0.005 0.393 0.460
Se 0.473 0.181 0.813
Se 0.940 0.277 0.281
Se 0.892 0.307 0.897
Se 0.961 0.222 0.700
Se 0.999 0.036 0.295
Se 0.876 0.415 0.072
Se 0.052 0.071 0.903
Se 0.595 0.052 0.610
Se 0.162 0.452 0.740
Se 0.073 0.126 0.514
Se 0.662 0.650 0.034
Se 0.448 0.882 0.976
Se 0.554 0.820 0.185
Se 0.508 0.801 0.596
Se 0.128 0.696 0.100
Se 0.981 0.870 0.490
Se 0.657 0.677 0.427
Se 0.463 0.937 0.389
Se 0.564 0.705 0.825
Se 0.078 0.773 0.301
Se 0.986 0.830 0.904
Se 0.065 0.718 0.712
Se 0.941 0.536 0.253
Se 0.973 0.931 0.099
Se 0.141 0.591 0.921
Se 0.703 0.542 0.638
Se 0.050 0.959 0.709
Se 0.194 0.602 0.536
Ti has 6 Se at 2.43–2.76 Å; Si has 4 Se at 2.21–2.33 Å; Pb has 5 Se at 2.79–3.36 Å.

The relaxation of S22 on the coarser k-mesh, printed by the script:
step   energy/eV  volume/Å³  force/(eV/Å)  pressure/GPa  cycles
   1  -931.45294    1452.38        0.2244         1.035      14
   2  -931.51739   1478.974        0.2708         0.676      14
   3  -931.59594   1492.291        0.1198          0.26      14
   4   -931.6186   1498.289        0.0516        -0.036      12
   5  -931.62561   1498.923        0.0143        -0.004      13
   6  -931.76628   1498.923        0.1155         -0.04      12
   7  -931.75327   1471.354         0.111         0.281      12
   8  -931.78258   1489.721        0.0441         0.033      13
   9  -931.78361    1488.73        0.0294         0.033      11

VASP's OSZICAR for S22, on the final 4×2×2 k-mesh:
       N       E                     dE             d eps       ncg     rms          rms(c)
DAV:   1    -0.933255009950E+03   -0.93326E+03   -0.10093E+01  9390   0.204E+01    0.778E+00
DAV:   2    -0.933296553716E+03   -0.41544E-01   -0.63529E+00  9615   0.195E+01    0.109E+01
DAV:   3    -0.931821160146E+03    0.14754E+01   -0.57818E+00  9645   0.178E+01    0.411E+00
DAV:   4    -0.931812476608E+03    0.86835E-02   -0.58010E-01 10725   0.402E+00    0.259E+00
DAV:   5    -0.931805537246E+03    0.69394E-02   -0.28994E-01 10725   0.361E+00    0.109E+00
DAV:   6    -0.931786400258E+03    0.19137E-01   -0.16562E-01  9750   0.247E+00    0.770E-01
DAV:   7    -0.931784794937E+03    0.16053E-02   -0.30191E-02 10575   0.860E-01    0.327E-01
DAV:   8    -0.931784247587E+03    0.54735E-03   -0.50379E-03 10800   0.570E-01    0.228E-01
DAV:   9    -0.931783642268E+03    0.60532E-03   -0.26309E-03 10065   0.325E-01    0.908E-02
DAV:  10    -0.931783660369E+03   -0.18101E-04   -0.10685E-03 10065   0.797E-02    0.366E-02
DAV:  11    -0.931783620884E+03    0.39485E-04   -0.15726E-04  9420   0.622E-02    0.214E-02
DAV:  12    -0.931783616926E+03    0.39580E-05   -0.29369E-05  5280   0.326E-02
   1 F= -.93178362E+03 E0= -.93178362E+03  d E =-.230717E-57

S24, as DFT relaxed it:
P1; a 6.177, b 14.653, c 16.623, α 83.3, β 87.9, γ 87.7
Ti 0.669 0.700 0.445
Ti 0.090 0.776 0.536
Ti 0.858 0.233 0.464
Ti 0.288 0.297 0.547
Si 0.950 0.841 0.939
Si 0.768 0.676 0.028
Si 0.435 0.916 0.831
Si 0.285 0.594 0.136
Si 0.234 0.687 0.327
Si 0.517 0.798 0.654
Si 0.172 0.313 0.966
Si 0.001 0.145 0.053
Si 0.656 0.398 0.860
Si 0.516 0.074 0.162
Si 0.627 0.203 0.328
Si 0.721 0.307 0.669
Pb 0.987 0.999 0.668
Pb 0.737 0.486 0.294
Pb 0.206 0.503 0.702
Pb 0.998 0.016 0.326
Se 0.951 0.623 0.528
Se 0.804 0.854 0.456
Se 0.882 0.799 0.671
Se 0.800 0.819 0.068
Se 0.426 0.674 0.594
Se 0.283 0.895 0.959
Se 0.920 0.698 0.900
Se 0.788 0.956 0.853
Se 0.869 0.682 0.312
Se 0.382 0.778 0.785
Se 0.325 0.806 0.394
Se 0.358 0.723 0.196
Se 0.579 0.532 0.788
Se 0.338 0.910 0.572
Se 0.420 0.571 0.404
Se 0.931 0.559 0.110
Se 0.635 0.957 0.247
Se 0.432 0.627 0.008
Se 0.160 0.145 0.524
Se 0.001 0.382 0.474
Se 0.087 0.306 0.685
Se 0.011 0.290 0.092
Se 0.629 0.190 0.600
Se 0.506 0.364 0.987
Se 0.151 0.170 0.925
Se 0.010 0.432 0.885
Se 0.509 0.324 0.398
Se 0.593 0.269 0.799
Se 0.988 0.228 0.313
Se 0.477 0.218 0.205
Se 0.345 0.044 0.752
Se 0.535 0.424 0.592
Se 0.633 0.084 0.425
Se 0.168 0.030 0.139
Se 0.358 0.460 0.209
Se 0.669 0.091 0.034
Ti has 6 Se at 2.41–2.83 Å; Si has 4 Se at 2.21–2.33 Å; Pb has 5 Se at 2.80–3.31 Å.

The relaxation of S24 on the coarser k-mesh, printed by the script:
step   energy/eV  volume/Å³  force/(eV/Å)  pressure/GPa  cycles
   1  -931.43075   1453.939        0.2368         1.018      12
   2  -931.50076   1480.625        0.2297          0.67      14
   3  -931.57621   1501.403        0.1642         0.067      14
   4  -931.59726   1502.085        0.0811         -0.07      13
   5  -931.60549   1501.375        0.0131         0.015      12
   6  -931.74509   1501.375        0.1131        -0.026      13
   7  -931.73365    1473.31        0.1106         0.322      12
   8   -931.7618   1492.315        0.0241          0.02      14

VASP's OSZICAR for S24, on the final 4×2×2 k-mesh:
       N       E                     dE             d eps       ncg     rms          rms(c)
DAV:   1    -0.932829543725E+03   -0.93283E+03   -0.96985E+00  9210   0.180E+01    0.720E+00
DAV:   2    -0.932933045690E+03   -0.10350E+00   -0.58064E+00  9735   0.180E+01    0.915E+00
DAV:   3    -0.931748918533E+03    0.11841E+01   -0.24570E+00  9930   0.144E+01    0.364E+00
DAV:   4    -0.931792183591E+03   -0.43265E-01   -0.51124E-01 10245   0.423E+00    0.144E+00
DAV:   5    -0.931793960638E+03   -0.17770E-02   -0.31808E-01 10095   0.324E+00    0.128E+00
DAV:   6    -0.931761296041E+03    0.32665E-01   -0.74684E-02 10095   0.199E+00    0.674E-01
DAV:   7    -0.931762214068E+03   -0.91803E-03   -0.28742E-02  9810   0.704E-01    0.211E-01
DAV:   8    -0.931761887429E+03    0.32664E-03   -0.41339E-03 10305   0.425E-01    0.111E-01
DAV:   9    -0.931761790759E+03    0.96670E-04   -0.93849E-04 10650   0.167E-01    0.836E-02
DAV:  10    -0.931761803559E+03   -0.12800E-04   -0.23457E-04  9990   0.592E-02    0.266E-02
DAV:  11    -0.931761794882E+03    0.86770E-05   -0.41248E-05  5970   0.550E-02
   1 F= -.93176179E+03 E0= -.93176179E+03  d E =-.629338E-57

S29, as DFT relaxed it:
P1; a 6.148, b 14.755, c 16.711, α 84.9, β 87.2, γ 81.5
Ti 0.256 0.202 0.949
Ti 0.664 0.282 0.037
Ti 0.360 0.727 0.960
Ti 0.768 0.801 0.049
Si 0.374 0.342 0.440
Si 0.406 0.171 0.531
Si 0.882 0.416 0.331
Si 0.931 0.092 0.639
Si 0.834 0.185 0.828
Si 0.057 0.304 0.152
Si 0.665 0.822 0.470
Si 0.523 0.657 0.556
Si 0.126 0.903 0.363
Si 0.053 0.579 0.665
Si 0.942 0.702 0.844
Si 0.195 0.814 0.172
Pb 0.409 0.503 0.193
Pb 0.411 0.986 0.797
Pb 0.630 0.012 0.210
Pb 0.512 0.499 0.823
Se 0.554 0.125 0.029
Se 0.351 0.355 0.958
Se 0.421 0.310 0.170
Se 0.452 0.311 0.573
Se 0.015 0.175 0.092
Se 0.512 0.464 0.368
Se 0.495 0.201 0.396
Se 0.009 0.394 0.457
Se 0.468 0.180 0.813
Se 0.928 0.275 0.281
Se 0.886 0.307 0.896
Se 0.957 0.223 0.700
Se 0.016 0.035 0.293
Se 0.851 0.415 0.076
Se 0.045 0.071 0.904
Se 0.592 0.053 0.609
Se 0.166 0.451 0.741
Se 0.072 0.127 0.513
Se 0.667 0.650 0.038
Se 0.456 0.881 0.975
Se 0.560 0.821 0.185
Se 0.515 0.802 0.597
Se 0.135 0.696 0.102
Se 0.988 0.872 0.491
Se 0.669 0.678 0.428
Se 0.473 0.937 0.389
Se 0.575 0.702 0.826
Se 0.085 0.774 0.302
Se 0.997 0.828 0.905
Se 0.075 0.717 0.714
Se 0.951 0.536 0.249
Se 0.981 0.930 0.098
Se 0.148 0.590 0.924
Se 0.711 0.542 0.638
Se 0.040 0.960 0.710
Se 0.203 0.603 0.537
Ti has 6 Se at 2.40–2.78 Å; Si has 4 Se at 2.21–2.35 Å; Pb has 5 Se at 2.80–3.44 Å.

The relaxation of S29 on the coarser k-mesh, printed by the script:
step   energy/eV  volume/Å³  force/(eV/Å)  pressure/GPa  cycles
   1  -931.37723    1455.25        0.2322         1.034      12
   2  -931.44895   1483.779        0.2528         0.638      14
   3    -931.511   1494.531        0.1972         0.306      13
   4  -931.54137   1500.956        0.1058        -0.044      12
   5  -931.55177   1502.164         0.026         -0.01      12
   6  -931.70544   1502.164        0.1333        -0.057      12
   7  -931.69424   1474.098         0.132         0.299      12
   8  -931.72366   1492.359        0.0265         0.029      14

VASP's OSZICAR for S29, on the final 4×2×2 k-mesh:
       N       E                     dE             d eps       ncg     rms          rms(c)
DAV:   1    -0.933148143794E+03   -0.93315E+03   -0.10185E+01  9510   0.201E+01    0.783E+00
DAV:   2    -0.933238017281E+03   -0.89873E-01   -0.56468E+00  9630   0.192E+01    0.110E+01
DAV:   3    -0.931749040940E+03    0.14890E+01   -0.60899E+00  9735   0.176E+01    0.405E+00
DAV:   4    -0.931755251171E+03   -0.62102E-02   -0.58542E-01 10080   0.428E+00    0.239E+00
DAV:   5    -0.931753381990E+03    0.18692E-02   -0.29531E-01 10620   0.354E+00    0.115E+00
DAV:   6    -0.931725030407E+03    0.28352E-01   -0.15628E-01 10035   0.258E+00    0.705E-01
DAV:   7    -0.931724574645E+03    0.45576E-03   -0.31760E-02 10335   0.844E-01    0.264E-01
DAV:   8    -0.931724036258E+03    0.53839E-03   -0.45411E-03 10935   0.485E-01    0.173E-01
DAV:   9    -0.931723676525E+03    0.35973E-03   -0.17100E-03 10215   0.252E-01    0.776E-02
DAV:  10    -0.931723695903E+03   -0.19378E-04   -0.54861E-04 10710   0.922E-02    0.371E-02
DAV:  11    -0.931723664306E+03    0.31597E-04   -0.54032E-05  7005   0.541E-02    0.242E-02
DAV:  12    -0.931723659317E+03    0.49889E-05   -0.39867E-05  5595   0.404E-02
   1 F= -.93172366E+03 E0= -.93172366E+03  d E =-.642766E-74

S45, as DFT relaxed it:
P1; a 6.350, b 13.301, c 19.661, α 76.0, β 81.2, γ 80.1
Ti 0.754 0.846 0.262
Ti 0.251 0.789 0.319
Ti 0.736 0.384 0.759
Ti 0.234 0.305 0.837
Si 0.726 0.101 0.108
Si 0.347 0.187 0.494
Si 0.117 0.044 0.614
Si 0.875 0.921 0.742
Si 0.595 0.312 0.368
Si 0.233 0.686 0.523
Si 0.715 0.609 0.627
Si 0.336 0.699 0.997
Si 0.103 0.545 0.110
Si 0.858 0.415 0.235
Si 0.601 0.826 0.875
Si 0.216 0.216 0.017
Pb 0.366 0.934 0.124
Pb 0.859 0.623 0.437
Pb 0.289 0.453 0.656
Pb 0.776 0.181 0.924
Se 0.767 0.012 0.635
Se 0.012 0.690 0.629
Se 0.309 0.541 0.480
Se 0.167 0.216 0.598
Se 0.295 0.017 0.507
Se 0.697 0.220 0.475
Se 0.803 0.974 0.049
Se 0.550 0.034 0.214
Se 0.532 0.743 0.549
Se 0.235 0.297 0.392
Se 0.555 0.841 0.371
Se 0.513 0.263 0.735
Se 0.695 0.990 0.835
Se 0.773 0.249 0.273
Se 0.235 0.933 0.713
Se 0.010 0.216 0.782
Se 0.050 0.808 0.442
Se 0.058 0.947 0.267
Se 0.758 0.506 0.127
Se 0.028 0.161 0.126
Se 0.314 0.113 0.939
Se 0.132 0.719 0.101
Se 0.295 0.530 0.004
Se 0.682 0.736 0.986
Se 0.821 0.449 0.606
Se 0.513 0.575 0.731
Se 0.510 0.256 0.060
Se 0.239 0.814 0.896
Se 0.534 0.386 0.872
Se 0.544 0.747 0.217
Se 0.672 0.480 0.329
Se 0.791 0.755 0.785
Se 0.218 0.430 0.210
Se 0.036 0.676 0.289
Se 0.016 0.351 0.954
Se 0.035 0.473 0.788
Ti has 5 or 6 Se at 2.31–2.86 Å; Si has 4 Se at 2.22–2.35 Å; Pb has 5 or 7 Se at 2.88–3.42 Å.

The relaxation of S45 on the coarser k-mesh, printed by the script:
step   energy/eV  volume/Å³  force/(eV/Å)  pressure/GPa  cycles
   1  -931.11054   1534.211        0.2526         0.967      13
   2  -931.16221   1562.606         0.251         0.671      13
   3  -931.24307   1577.236        0.0834         0.018      12
   4   -931.2467   1578.835        0.0378        -0.016      12
   5  -931.42234   1578.835        0.1023         -0.05      12
   6  -931.40759   1552.652        0.1106         0.202      12
   7  -931.43583   1574.353        0.0502         0.025      13
   8  -931.43932   1576.276        0.0339          0.03      12

VASP's OSZICAR for S45, on the final 4×2×2 k-mesh:
       N       E                     dE             d eps       ncg     rms          rms(c)
DAV:   1    -0.932839992976E+03   -0.93284E+03   -0.11275E+01  9180   0.185E+01    0.792E+00
DAV:   2    -0.932693145625E+03    0.14685E+00   -0.37977E+00 10260   0.184E+01    0.962E+00
DAV:   3    -0.931438090401E+03    0.12551E+01   -0.48895E+00  9705   0.156E+01    0.376E+00
DAV:   4    -0.931533843780E+03   -0.95753E-01   -0.56199E-01 10845   0.470E+00    0.244E+00
DAV:   5    -0.931464592333E+03    0.69251E-01   -0.21986E-01 10530   0.339E+00    0.108E+00
DAV:   6    -0.931439149171E+03    0.25443E-01   -0.10404E-01 10575   0.201E+00    0.455E-01
DAV:   7    -0.931440653605E+03   -0.15044E-02   -0.26161E-02 10125   0.613E-01    0.350E-01
DAV:   8    -0.931439295600E+03    0.13580E-02   -0.34856E-03 10470   0.395E-01    0.764E-02
DAV:   9    -0.931439343508E+03   -0.47907E-04   -0.11046E-03  9930   0.109E-01    0.437E-02
DAV:  10    -0.931439329772E+03    0.13736E-04   -0.17116E-04  9570   0.812E-02    0.257E-02
DAV:  11    -0.931439316847E+03    0.12924E-04   -0.54488E-05  6390   0.376E-02
   1 F= -.93143932E+03 E0= -.93143932E+03  d E =-.142429E-75

S48, as DFT relaxed it:
P1; a 6.361, b 13.162, c 19.715, α 76.1, β 85.5, γ 79.8
Ti 0.505 0.656 0.209
Ti 0.002 0.736 0.131
Ti 0.494 0.196 0.705
Ti 0.991 0.252 0.650
Si 0.552 0.430 0.342
Si 0.271 0.633 0.725
Si 0.035 0.218 0.087
Si 0.768 0.344 0.965
Si 0.513 0.501 0.850
Si 0.045 0.823 0.952
Si 0.538 0.939 0.862
Si 0.284 0.127 0.220
Si 0.033 0.737 0.592
Si 0.785 0.861 0.466
Si 0.532 0.006 0.347
Si 0.043 0.355 0.446
Pb 0.035 0.584 0.311
Pb 0.516 0.856 0.044
Pb 0.070 0.107 0.843
Pb 0.563 0.419 0.531
Se 0.681 0.228 0.066
Se 0.904 0.345 0.343
Se 0.014 0.927 0.028
Se 0.197 0.565 0.633
Se 0.098 0.293 0.176
Se 0.623 0.615 0.751
Se 0.527 0.594 0.359
Se 0.413 0.459 0.237
Se 0.397 0.783 0.909
Se 0.152 0.544 0.832
Se 0.387 0.650 0.098
Se 0.178 0.296 0.750
Se 0.656 0.324 0.862
Se 0.610 0.517 0.956
Se 0.133 0.307 0.977
Se 0.673 0.368 0.677
Se 0.913 0.683 0.017
Se 0.889 0.566 0.181
Se 0.679 0.755 0.569
Se 0.894 0.876 0.844
Se 0.981 0.502 0.486
Se 0.225 0.053 0.130
Se 0.105 0.803 0.683
Se 0.633 0.118 0.246
Se 0.478 0.067 0.919
Se 0.394 0.005 0.755
Se 0.401 0.299 0.422
Se 0.173 0.037 0.328
Se 0.370 0.199 0.598
Se 0.176 0.778 0.232
Se 0.694 0.831 0.364
Se 0.627 0.035 0.450
Se 0.147 0.824 0.484
Se 0.671 0.827 0.183
Se 0.896 0.231 0.528
Se 0.874 0.093 0.703
Ti has 5 or 6 Se at 2.31–2.87 Å; Si has 4 Se at 2.22–2.35 Å; Pb has 5 or 7 Se at 2.86–3.43 Å.

The relaxation of S48 on the coarser k-mesh, printed by the script:
step   energy/eV  volume/Å³  force/(eV/Å)  pressure/GPa  cycles
   1  -931.12836   1539.928         0.255         0.953      12
   2  -931.17264    1568.47        0.2555         0.644      13
   3  -931.25533     1577.7         0.075         0.008      12
   4  -931.26071   1576.462        0.0573         -0.01      12
   5  -931.26532   1576.468         0.016         0.026      12
   6  -931.43037   1576.468        0.0914        -0.007      12
   7  -931.40947   1603.275        0.0922        -0.233      13
   8  -931.44674   1575.847        0.0302         0.026      12

VASP's OSZICAR for S48, on the final 4×2×2 k-mesh:
       N       E                     dE             d eps       ncg     rms          rms(c)
DAV:   1    -0.932716273277E+03   -0.93272E+03   -0.11130E+01  9375   0.178E+01    0.765E+00
DAV:   2    -0.932592164483E+03    0.12411E+00   -0.35888E+00 10215   0.179E+01    0.922E+00
DAV:   3    -0.931449389815E+03    0.11428E+01   -0.48012E+00  9585   0.149E+01    0.374E+00
DAV:   4    -0.931537698720E+03   -0.88309E-01   -0.52480E-01 10695   0.474E+00    0.253E+00
DAV:   5    -0.931471645493E+03    0.66053E-01   -0.20046E-01 10005   0.339E+00    0.107E+00
DAV:   6    -0.931446217516E+03    0.25428E-01   -0.11002E-01 10050   0.193E+00    0.434E-01
DAV:   7    -0.931448029652E+03   -0.18121E-02   -0.26726E-02  9975   0.575E-01    0.345E-01
DAV:   8    -0.931446779554E+03    0.12501E-02   -0.37002E-03 10920   0.361E-01    0.943E-02
DAV:   9    -0.931446754958E+03    0.24596E-04   -0.11799E-03  9840   0.122E-01    0.345E-02
DAV:  10    -0.931446751061E+03    0.38967E-05   -0.15390E-04  9585   0.622E-02
   1 F= -.93144675E+03 E0= -.93144675E+03  d E =-.325541E-66
